# Excerpts of the magnetic runs: Cr2SnCl10 (part 3 of 4)

These runs are our DFT code's, and start from VASP's structure. Unless another functional is named they are based on r²SCAN, with a Hubbard U where the polymorph has one.

The nominal charges in Cr2SnCl10 are Cr +3, Sn +4 and Cl -1.

Peaks in that Monte Carlo, polymorph S13
spins  peak of m's variance (K)  maximum of smoothed C (K)  its height (k_B a spin)
512    2.85                      42.3                       1.61
1728   3.67                      42.3                       1.53
4096   16.09                     42.3                       1.59
peak of m's variance for 8 sets of couplings drawn from the fit's errors, each cooled through half as many temperatures, 512 spins (K): 20.72, 3.69, 15.04, 4.27, 4.11, 4.21, 3.64, 21.59
their standard deviation (K): 8.06
m at the lowest temperature (1.75 K), from the smallest cell to the largest: 0.928, 0.903, 0.944
the largest cell's strongest wavevector at the 35 temperatures below the peak: 0 0 0.5 at 30; 0 0 0.375 at 5
its highest m there: 0.948

The lowest order after its own relaxation in r²SCAN+U+D4, polymorph S13
state         atoms  volume (Å³ an atom)  space group  E (eV)        gap (eV)  moments (μB)
lowest order  52     28.553               C2/m         -94616.80918  2.926     Cr +2.87,+2.87,+2.86,+2.86,+2.86,+2.86,+2.87,+2.87



Our DFT code, the lowest of the runs with spin–orbit coupling, polymorph S13. Fully relativistic potentials give this energy a zero of its own.
  R²SCAN+U gives a shell that isn't half full too little orbital moment, in an f shell by several times, so its orbital and total
  moments here are unreliable
Magnetization: |M| = 23.9941 μB,  M = (-0.1967, -0.3623, +23.9905) μB
E sigma→0 (E₀):  -94549.420472 eV
--- Hubbard shell moments (per corrected site; Tr N in electrons; μ in μ_B) ---
  shell 0 (Cr): Tr N=4.3759  μ_S=(-0.0255, -0.0470, +3.1109)  μ_L=(+0.0001, +0.0003, -0.0183)  μ=(-0.0254, -0.0467, +3.0926)
  shell 1 (Cr): Tr N=4.3759  μ_S=(-0.0255, -0.0470, +3.1108)  μ_L=(+0.0002, +0.0002, -0.0183)  μ=(-0.0253, -0.0467, +3.0925)
  shell 2 (Cr): Tr N=4.3765  μ_S=(-0.0255, -0.0469, +3.1090)  μ_L=(+0.0001, +0.0003, -0.0183)  μ=(-0.0253, -0.0467, +3.0907)
  shell 3 (Cr): Tr N=4.3777  μ_S=(-0.0255, -0.0469, +3.1080)  μ_L=(+0.0002, +0.0003, -0.0183)  μ=(-0.0253, -0.0466, +3.0897)
  shell 4 (Cr): Tr N=4.3778  μ_S=(-0.0255, -0.0469, +3.1080)  μ_L=(+0.0002, +0.0003, -0.0183)  μ=(-0.0253, -0.0466, +3.0897)
  (the other shells' lines are left out)



Our DFT code, high-frequency dielectric tensor by linear response in HSE06, polymorph S13, and the hybrid's share of exact exchange
  3.104   -0.001    0.004
 -0.001    3.103    0.006
  0.004    0.006    2.580
3 / trace = 3 / 8.786 = 0.341
Our DFT code warned that the k-mesh looks too coarse for this response.

On the structure relaxed in r2SCAN+EpsX+D4, polymorph S13 (52 atoms, C2/m, 27.812 Å³ an atom). The gaps are between the points of a coarse k-mesh, and so are upper limits
method and order              E (eV)        gap (eV)  net moment (μB)  moments (μB)
r2SCAN+EpsX+D4, lowest order  -94609.91135  6.223     24.0             Cr +2.78,+2.78,+2.77,+2.77,+2.77,+2.77,+2.78,+2.78
HSE06+D4, lowest order        -94405.99453  4.128     24.0             Cr +2.75,+2.75,+2.75,+2.75,+2.75,+2.75,+2.75,+2.75

The lowest order's own cell after that relaxation, and its moments over 0.3 μB, polymorph S13
a =   5.9195 -10.2935   0.0097  (Å; length 11.874)
b = -11.8739  -0.0006  -0.0092  (Å; length 11.874)
c =   2.0361   3.4788 -11.8322  (Å; length 12.500)
element  fractional position   moment (μB)
Cr       0.1066 0.5077 0.5456  +2.78
Cr       0.9398 0.6746 0.5456  +2.78
Cr       0.6064 0.5083 0.5457  +2.77
Cr       0.4399 0.6747 0.5456  +2.77
Cr       0.1068 0.0079 0.5457  +2.77
Cr       0.9403 0.1744 0.5457  +2.77
Cr       0.6069 0.0080 0.5457  +2.78
Cr       0.4401 0.1749 0.5458  +2.78

Starting structure, polymorph S4, as r²SCAN+rVV10 relaxed it
atoms  volume (Å³ an atom)
26     27.188

Our DFT code, linear response in r²SCAN+U, polymorph S4, in a first state, with U in = Cr 4.0 eV, cell repeated 2×1×1
Crystal: 52 atoms, lattice volume = 1413.758 Å³
Cr (atom 20 and its equivalents): n₀ = 4.3888, χ₀ = -0.2865 eV⁻¹, χ = -0.1422 eV⁻¹, U = 3.541 eV
Cr (atom 21 and its equivalents): n₀ = 4.3878, χ₀ = -0.2867 eV⁻¹, χ = -0.1422 eV⁻¹, U = 3.544 eV
Cr (atom 22 and its equivalents): n₀ = 4.3887, χ₀ = -0.2865 eV⁻¹, χ = -0.1422 eV⁻¹, U = 3.541 eV
Cr (atom 23 and its equivalents): n₀ = 4.3879, χ₀ = -0.2867 eV⁻¹, χ = -0.1422 eV⁻¹, U = 3.543 eV

Our DFT code, linear response in r²SCAN+U, polymorph S4, in the lowest state of the search below, with U in = Cr 3.54 eV, cell repeated 2×1×1
Crystal: 52 atoms, lattice volume = 1413.758 Å³
Cr (atom 20 and its equivalents): n₀ = 4.4012, χ₀ = -0.2907 eV⁻¹, χ = -0.1435 eV⁻¹, U = 3.527 eV
Cr (atom 21 and its equivalents): n₀ = 4.4002, χ₀ = -0.2909 eV⁻¹, χ = -0.1435 eV⁻¹, U = 3.530 eV
Cr (atom 22 and its equivalents): n₀ = 4.4012, χ₀ = -0.2907 eV⁻¹, χ = -0.1435 eV⁻¹, U = 3.527 eV
Cr (atom 23 and its equivalents): n₀ = 4.4003, χ₀ = -0.2909 eV⁻¹, χ = -0.1435 eV⁻¹, U = 3.530 eV

U by element, polymorph S4. The U used comes from the state before the last search, as the mean over that element's sites, and the last column is how far it moves when recalculated in that search's lowest state
element  U used (eV)  from             change (eV)
Cr       3.54         linear response  -0.01

Occupation-matrix control in r²SCAN+U, polymorph S4, Cr with 3 electrons: 12 of 12 starts converged, and the lowest 10 end within 1 meV an ion of each other
above lowest (eV an ion)  gap (eV)  moments (μB)
0.0000                    3.08      Cr |m| 2.83 to 2.83

Our DFT code, U-ramping in r²SCAN+U, polymorph S4 (some columns)
ramp step   1: up U = 0.0000 eV  F+E_penalty+E_count = -47313.91079658 eV  (n_scf = 19, accepted)
ramp step   2: up U = 0.2500 eV  F+E_penalty+E_count = -47313.33720623 eV  (n_scf = 11, accepted)
ramp step   3: up U = 0.5000 eV  F+E_penalty+E_count = -47312.76722495 eV  (n_scf = 11, accepted)
ramp step   4: up U = 1.0000 eV  F+E_penalty+E_count = -47311.63794777 eV  (n_scf = 11, accepted)
ramp step   5: up U = 1.5000 eV  F+E_penalty+E_count = -47310.52271900 eV  (n_scf = 11, accepted)
ramp step   6: up U = 2.2500 eV  F+E_penalty+E_count = -47308.87580512 eV  (n_scf = 12, accepted)
ramp step   7: up U = 3.0000 eV  F+E_penalty+E_count = -47307.25960577 eV  (n_scf = 12, accepted)
ramp step   8: up U = 3.5400 eV  F+E_penalty+E_count = -47306.11480420 eV  (n_scf = 11, accepted)

The routes to the ground state at that U, polymorph S4. Each is named for its start, which the run is free to leave. The fillings tried have the nominal charge's count of electrons, or one within an electron of it. Where none of them beat the state that the search began with, an element's lowest filling is that state's
route                          E (eV)       gap (eV)  moments (μB)
lowest of all                  -47306.1148  3.081     Cr +2.83,+2.83,+2.83,+2.83
each element's lowest filling  -47306.1148  3.078     Cr +2.83,+2.83,+2.83,+2.83
Our code's search              -47306.1148  3.081     Cr +2.83,+2.83,+2.83,+2.83
U-ramping                      -47306.1148  3.081     Cr +2.83,+2.83,+2.83,+2.83

Unlike fillings after relaxation of the cell and atoms in r²SCAN+U+D4, polymorph S4. The spin orders are calculated on filling 1
state      atoms  volume (Å³ an atom)  space group  E (eV)        gap (eV)  moments (μB)
filling 1  26     28.176               P1           -47308.42687  2.942     Cr +2.86,+2.86,+2.86,+2.86
filling 2  26     27.927               P1           -47303.37516  2.876     Cr +0.97,+0.96,+0.96,+0.95

The same in HSE06+D4, polymorph S4
state      E (eV)        gap (eV)  moments (μB)
filling 1  -47202.86657  4.047     Cr +2.79,+2.78,+2.78,+2.78
filling 2  -47198.40761  3.581     Cr +0.94,+0.93,+0.93,+0.92

The primitive cell to which the supercells and wavevectors below refer, and its spins, polymorph S4
a =   5.9921   0.0009   0.0031  (Å; length 5.992)
b =  -0.0127  10.4105  -0.0403  (Å; length 10.411)
c =  -0.9515  -1.1322  11.7474  (Å; length 11.840)
element  fractional position   moment (μB)
Cr       0.2523 0.5848 0.4991  +2.86
Cr       0.7523 0.4179 0.4993  +2.86
Cr       0.2480 0.9178 0.5003  +2.86
Cr       0.7479 0.0847 0.5003  +2.86

Collinear spin orders in r²SCAN+U, polymorph S4: the lowest 14 of 39, each against parallel spins in its own supercell (rows of the matrix on the primitive cell)
supercell    spins         above parallel (meV a primitive cell)  gap (eV)
100/010/002  uuuudddd      0.001                                  2.96
100/010/003  uuuuuuuudddd  0.001                                  2.95
100/020/001  uududdud      15.192                                 2.98
100/011/002  uuuddddu      15.525                                 2.98
101/010/003  uuuudududddd  20.964                                 2.98
100/020/001  uuuudddd      29.326                                 2.98
100/011/002  uuuudddd      29.406                                 2.99
102/010/003  uuuuuddddddu  29.859                                 2.99
101/010/003  uuuuddduuddd  29.861                                 2.99
101/011/002  uuuudddd      30.227                                 3.03
100/010/001  uudd          30.710                                 3.02
100/010/002  uudddduu      30.710                                 3.02
102/011/003  uudududdudud  31.109                                 3.01
101/011/002  ududdudu      31.998                                 3.04

The order that is called the lowest from here on, polymorph S4
uuuu in 100/010/001

Heisenberg fit, E = −Σ J s·s′ over pairs of unit spins within 12.5 Å, polymorph S4: 39 orders, rms energy 47.337 meV, rms miss of an order that is left out 0.212 meV
pair   distance (Å)  pairs a cell  J (meV)  error (meV)
Cr–Cr  3.46–3.47     6             6.791    0.014
Cr–Cr  5.99–6.00     8             0.297    0.009
Cr–Cr  6.02–6.02     4             0.290    0.012
Cr–Cr  6.89–6.90     2             -0.130   0.025
Cr–Cr  6.94–6.95     4             -0.057   0.016
Cr–Cr  9.15–9.16     6             0.018    0.011
Cr–Cr  9.17–9.19     6             -0.004   0.013
Cr–Cr  10.36–10.37   4             0.001    0.016
Cr–Cr  10.41–10.41   8             0.004    0.007
Cr–Cr  11.84–11.84   4             0.002    0.010
Cr–Cr  11.93–11.93   2             0.228    0.019
Cr–Cr  11.98–11.99   5             0.016    0.011
Cr–Cr  12.01–12.02   9             -0.004   0.004
Cr–Cr  12.27–12.27   2             -0.188   0.022
Cr–Cr  12.40–12.40   2             -0.041   0.022
Cr–Cr  12.45–12.45   2             -0.051   0.025
Cr–Cr  12.48–12.50   5             0.008    0.012

Our DFT code, HSE06, polymorph S4, the lowest order, run in supercell 100/010/002
Crystal: 52 atoms, lattice volume = 1465.137 Å³
Magnetization: 24.0000 μB (236.0000 up, 212.0000 down)
Absolute magnetization: 27.1245 μB (∫|ρ↑−ρ↓|, with the PAW one-centre terms)
E sigma→0 (E₀):  -94395.914355 eV

Our DFT code, HSE06, polymorph S4, a rival (uuuudddd in 100/010/002), run in supercell 100/010/002
Crystal: 52 atoms, lattice volume = 1465.137 Å³
Magnetization: 0.0000 μB (224.0000 up, 224.0000 down)
Absolute magnetization: 27.1246 μB (∫|ρ↑−ρ↓|, with the PAW one-centre terms)
E sigma→0 (E₀):  -94395.914356 eV

That rival above the lowest order, polymorph S4. It is the closest among the orders that fit one supercell with the lowest, kept their moments before the hybrid and differ from it in the fitted pairs' alignments. The hybrid's difference is rounded to a hundredth of a meV
functional  meV a primitive cell
r²SCAN+U    0.001
HSE06       -0.000

Classical Monte Carlo on the fitted couplings, without anisotropy, polymorph S4. The order parameter m is the root of the spins' share in their strongest wavevector, and the other columns are the largest cell's. χ is from the net moment's mean square with nothing subtracted, so in a cell with a net moment it grows with the cell
T (K)  m, 512 spins  m, 1440 spins  m, 3584 spins  C (k_B a spin)  χ (μB/T a spin)  net moment / saturation  wavevector
3.14   0.768         0.887          0.803          1.00            1.35e+03         0.803                    0 0 0
4.17   0.783         0.804          0.743          0.95            870              0.743                    0 0 0
5.16   0.837         0.660          0.857          0.96            130              0.318                    0 0 0.125
6.84   0.690         0.690          0.755          1.07            86.1             0.288                    0 0 0.125
9.08   0.674         0.638          0.756          0.92            57.6             0.279                    0 0 0.125
11.2   0.714         0.697          0.620          1.03            226              0.619                    0 0 0
14.9   0.677         0.617          0.536          0.85            42               0.305                    0 0 0.25
19.8   0.656         0.655          0.479          1.28            54               0.401                    0 0 0.125
24.5   0.583         0.504          0.476          1.09            7.77             0.162                    0 0 0.125
32.5   0.534         0.457          0.373          1.33            17.1             0.280                    0 0 0.25
43.1   0.392         0.303          0.220          1.58            2.68             0.123                    0 0 0.25
53.3   0.270         0.178          0.125          1.06            0.572            0.063                    0 0 0.375
70.7   0.200         0.132          0.089          0.62            0.144            0.036                    0 0 0.125
87.4   0.187         0.118          0.080          0.46            0.0717           0.028                    0 0.125 0.125

Peaks in that Monte Carlo, polymorph S4
spins  peak of m's variance (K)  maximum of smoothed C (K)  its height (k_B a spin)
512    14.53                     43.1                       1.65
1440   11.82                     40.1                       1.60
3584   9.85                      37.4                       1.66
peak of m's variance for 8 sets of couplings drawn from the fit's errors, each cooled through half as many temperatures, 512 spins (K): 11.69, 12.13, 10.26, 12.06, 10.17, 10.4, 5.74, 2.07
their standard deviation (K): 3.57
m at the lowest temperature (1.78 K), from the smallest cell to the largest: 0.886, 0.918, 0.845
the largest cell's strongest wavevector at the 27 temperatures below the peak: 0 0 0.125 at 14; 0 0 0 at 13
its highest m there: 0.898
changes of that wavevector where m > 0.7: 3.14–3.62 K, [0.0, 0.0, 0.0] to [0.0, 0.0, 0.125]; 3.62–3.89 K, [0.0, 0.0, 0.125] to [0.0, 0.0, 0.0]; 4.17–4.81 K, [0.0, 0.0, 0.0] to [0.0, 0.0, 0.125]
m stays large well above the peak of its variance, so that peak may lie below the temperature at which the order is lost

The lowest order after its own relaxation in r²SCAN+U+D4, polymorph S4
state         atoms  volume (Å³ an atom)  space group  E (eV)        gap (eV)  moments (μB)
lowest order  26     28.176               P1           -47308.42687  2.942     Cr +2.86,+2.86,+2.86,+2.86



Our DFT code, the lowest of the runs with spin–orbit coupling, polymorph S4. Fully relativistic potentials give this energy a zero of its own.
  R²SCAN+U gives a shell that isn't half full too little orbital moment, in an f shell by several times, so its orbital and total
  moments here are unreliable
Magnetization: |M| = 11.9970 μB,  M = (+0.1704, -0.2951, +11.9922) μB
E sigma→0 (E₀):  -47274.708152 eV
--- Hubbard shell moments (per corrected site; Tr N in electrons; μ in μ_B) ---
  shell 0 (Cr): Tr N=4.3771  μ_S=(+0.0442, -0.0765, +3.1082)  μ_L=(-0.0003, +0.0005, -0.0183)  μ=(+0.0439, -0.0760, +3.0899)
  shell 1 (Cr): Tr N=4.3760  μ_S=(+0.0442, -0.0765, +3.1097)  μ_L=(-0.0002, +0.0005, -0.0183)  μ=(+0.0439, -0.0761, +3.0914)
  shell 2 (Cr): Tr N=4.3768  μ_S=(+0.0442, -0.0765, +3.1086)  μ_L=(-0.0003, +0.0005, -0.0183)  μ=(+0.0439, -0.0760, +3.0903)
  shell 3 (Cr): Tr N=4.3759  μ_S=(+0.0442, -0.0765, +3.1100)  μ_L=(-0.0002, +0.0005, -0.0183)  μ=(+0.0439, -0.0761, +3.0917)



Peaks in that Monte Carlo, polymorph S4
spins  peak of m's variance (K)  maximum of smoothed C (K)  its height (k_B a spin)
512    10.94                     39                         1.52
1440   16.61                     45                         1.53
3584   22.0                      41.9                       1.67
peak of m's variance for 8 sets of couplings drawn from the fit's errors, each cooled through half as many temperatures, 512 spins (K): 10.21, 11.16, 18.85, 9.3, 9.06, 10.27, 8.99, 8.86
their standard deviation (K): 3.34
m at the lowest temperature (1.78 K), from the smallest cell to the largest: 0.972, 0.970, 0.641
the largest cell's strongest wavevector at the 40 temperatures below the peak: 0 0 0.125 at 38; 0 0 0.25 at 1; 0 0 0.375 at 1
its highest m there: 0.666, too low to establish an order with one wavevector

Our DFT code, high-frequency dielectric tensor by linear response in HSE06, polymorph S4, and the hybrid's share of exact exchange
  3.097   -0.000    0.007
 -0.000    3.134   -0.000
  0.007   -0.000    2.610
3 / trace = 3 / 8.841 = 0.339
Our DFT code warned that the k-mesh looks too coarse for this response.

On the structure relaxed in r2SCAN+EpsX+D4, polymorph S4 (26 atoms, P-1, 27.502 Å³ an atom). The gaps are between the points of a coarse k-mesh, and so are upper limits
method and order              E (eV)        gap (eV)  net moment (μB)  moments (μB)
r2SCAN+EpsX+D4, lowest order  -47304.97995  6.207     12.0             Cr +2.78,+2.77,+2.78,+2.77
HSE06+D4, lowest order        -47202.9634   4.147     12.0             Cr +2.75,+2.75,+2.75,+2.75

The lowest order's own cell after that relaxation, and its moments over 0.3 μB, polymorph S4
a =   5.9232   0.0014  -0.0013  (Å; length 5.923)
b =  -0.0117  10.3381  -0.0427  (Å; length 10.338)
c =  -0.9493  -1.1274  11.6820  (Å; length 11.775)
element  fractional position   moment (μB)
Cr       0.2523 0.5845 0.4993  +2.78
Cr       0.7523 0.4172 0.4994  +2.77
Cr       0.2481 0.9173 0.5002  +2.78
Cr       0.7480 0.0846 0.5002  +2.77

Starting structure, polymorph S6, as r²SCAN+rVV10 relaxed it
atoms  volume (Å³ an atom)
52     27.212

Our DFT code, linear response in r²SCAN+U, polymorph S6, in a first state, with U in = Cr 4.0 eV, cell repeated 1×1×1
Crystal: 52 atoms, lattice volume = 1415.047 Å³
Cr (atom 40 and its equivalents): n₀ = 4.3886, χ₀ = -0.2866 eV⁻¹, χ = -0.1423 eV⁻¹, U = 3.539 eV
Cr (atom 41 and its equivalents): n₀ = 4.3895, χ₀ = -0.2864 eV⁻¹, χ = -0.1422 eV⁻¹, U = 3.539 eV
Cr (atom 42 and its equivalents): n₀ = 4.3877, χ₀ = -0.2863 eV⁻¹, χ = -0.1422 eV⁻¹, U = 3.541 eV
Cr (atom 43 and its equivalents): n₀ = 4.3865, χ₀ = -0.2865 eV⁻¹, χ = -0.1422 eV⁻¹, U = 3.540 eV
Cr (atom 44 and its equivalents): n₀ = 4.3880, χ₀ = -0.2865 eV⁻¹, χ = -0.1422 eV⁻¹, U = 3.541 eV
Cr (atom 45 and its equivalents): n₀ = 4.3889, χ₀ = -0.2864 eV⁻¹, χ = -0.1422 eV⁻¹, U = 3.541 eV
Cr (atom 46 and its equivalents): n₀ = 4.3884, χ₀ = -0.2864 eV⁻¹, χ = -0.1422 eV⁻¹, U = 3.539 eV
Cr (atom 47 and its equivalents): n₀ = 4.3870, χ₀ = -0.2865 eV⁻¹, χ = -0.1423 eV⁻¹, U = 3.538 eV

Our DFT code, linear response in r²SCAN+U, polymorph S6, in the lowest state of the search below, with U in = Cr 3.54 eV, cell repeated 1×1×1
Crystal: 52 atoms, lattice volume = 1415.047 Å³
Cr (atom 40 and its equivalents): n₀ = 4.4010, χ₀ = -0.2907 eV⁻¹, χ = -0.1436 eV⁻¹, U = 3.525 eV
Cr (atom 41 and its equivalents): n₀ = 4.4019, χ₀ = -0.2906 eV⁻¹, χ = -0.1435 eV⁻¹, U = 3.525 eV
Cr (atom 42 and its equivalents): n₀ = 4.4002, χ₀ = -0.2905 eV⁻¹, χ = -0.1435 eV⁻¹, U = 3.527 eV
Cr (atom 43 and its equivalents): n₀ = 4.3989, χ₀ = -0.2906 eV⁻¹, χ = -0.1435 eV⁻¹, U = 3.527 eV
Cr (atom 44 and its equivalents): n₀ = 4.4004, χ₀ = -0.2907 eV⁻¹, χ = -0.1435 eV⁻¹, U = 3.527 eV
Cr (atom 45 and its equivalents): n₀ = 4.4013, χ₀ = -0.2905 eV⁻¹, χ = -0.1435 eV⁻¹, U = 3.527 eV
Cr (atom 46 and its equivalents): n₀ = 4.4008, χ₀ = -0.2905 eV⁻¹, χ = -0.1435 eV⁻¹, U = 3.525 eV
Cr (atom 47 and its equivalents): n₀ = 4.3995, χ₀ = -0.2907 eV⁻¹, χ = -0.1436 eV⁻¹, U = 3.525 eV

U by element, polymorph S6. The U used comes from the state before the last search, as the mean over that element's sites, and the last column is how far it moves when recalculated in that search's lowest state
element  U used (eV)  from             change (eV)
Cr       3.54         linear response  -0.01

Occupation-matrix control in r²SCAN+U, polymorph S6, Cr with 3 electrons: 12 of 12 starts converged, and the lowest 10 end within 1 meV an ion of each other
above lowest (eV an ion)  gap (eV)  moments (μB)
0.0000                    3.07      Cr |m| 2.82 to 2.83

Our DFT code, U-ramping in r²SCAN+U, polymorph S6 (some columns)
ramp step   1: up U = 0.0000 eV  F+E_penalty+E_count = -94627.80172703 eV  (n_scf = 20, accepted)
ramp step   2: up U = 0.2500 eV  F+E_penalty+E_count = -94626.65488125 eV  (n_scf = 11, accepted)
ramp step   3: up U = 0.5000 eV  F+E_penalty+E_count = -94625.51524803 eV  (n_scf = 11, accepted)
ramp step   4: up U = 1.0000 eV  F+E_penalty+E_count = -94623.25733813 eV  (n_scf = 12, accepted)
ramp step   5: up U = 1.5000 eV  F+E_penalty+E_count = -94621.02751024 eV  (n_scf = 12, accepted)
ramp step   6: up U = 2.2500 eV  F+E_penalty+E_count = -94617.73460926 eV  (n_scf = 13, accepted)
ramp step   7: up U = 3.0000 eV  F+E_penalty+E_count = -94614.50312904 eV  (n_scf = 12, accepted)
ramp step   8: up U = 3.5400 eV  F+E_penalty+E_count = -94612.21418993 eV  (n_scf = 12, accepted)

The routes to the ground state at that U, polymorph S6. Each is named for its start, which the run is free to leave. The fillings tried have the nominal charge's count of electrons, or one within an electron of it. Where none of them beat the state that the search began with, an element's lowest filling is that state's
route                          E (eV)        gap (eV)  moments (μB)
lowest of all                  -94612.21419  3.068     Cr +2.82,+2.83,+2.83,+2.83,+2.83,+2.83,+2.83,+2.83
each element's lowest filling  -94612.21418  3.065     Cr +2.83,+2.83,+2.83,+2.83,+2.83,+2.83,+2.83,+2.83
Our code's search              -94612.21419  3.068     Cr +2.82,+2.83,+2.83,+2.83,+2.83,+2.83,+2.83,+2.83
U-ramping                      -94612.21419  3.068     Cr +2.82,+2.83,+2.83,+2.83,+2.83,+2.83,+2.83,+2.83

Unlike fillings after relaxation of the cell and atoms in r²SCAN+U+D4, polymorph S6. The spin orders are calculated on filling 1
state      atoms  volume (Å³ an atom)  space group  E (eV)        gap (eV)  moments (μB)
filling 1  52     28.197               P1           -94616.81725  2.944     Cr +2.86,+2.86,+2.86,+2.86,+2.86,+2.86,+2.86,+2.86
filling 2  52     27.962               P1           -94606.72316  2.859     Cr +0.96,+0.96,+0.96,+0.96,+0.97,+0.95,+0.96,+0.97

The same in HSE06+D4, polymorph S6
state      E (eV)        gap (eV)  moments (μB)
filling 1  -94405.71899  4.018     Cr +2.78,+2.78,+2.79,+2.79,+2.78,+2.78,+2.79,+2.79
filling 2  -94396.79412  3.589     Cr +0.93,+0.93,+0.93,+0.93,+0.94,+0.92,+0.92,+0.94

The primitive cell to which the supercells and wavevectors below refer, and its spins, polymorph S6
a =   5.9896   0.0001   0.0001  (Å; length 5.990)
b =  -0.0007  10.4296  -0.0043  (Å; length 10.430)
c =  -1.1223  -0.0207  23.4714  (Å; length 23.498)
element  fractional position   moment (μB)
Cr       0.5172 0.7507 0.0036  +2.86
Cr       0.0169 0.9176 0.0034  +2.86
Cr       0.0161 0.2504 0.0045  +2.86
Cr       0.5165 0.4176 0.0048  +2.87
Cr       0.2567 0.2534 0.5051  +2.86
Cr       0.7570 0.4207 0.5053  +2.86
Cr       0.7531 0.7535 0.5038  +2.86
Cr       0.2528 0.9203 0.5036  +2.86

Collinear spin orders in r²SCAN+U, polymorph S6: the lowest 14 of 32, each against parallel spins in its own supercell (rows of the matrix on the primitive cell)
supercell    spins             above parallel (meV a primitive cell)  gap (eV)
100/010/001  uuuudddd          0.003                                  2.95
100/010/001  uudddddd          32.020                                 2.95
100/011/002  uuuudddddddduuud  38.354                                 2.97
100/011/002  dddddddduuduuuuu  38.436                                 2.97
100/011/002  uududuuudduddddd  51.483                                 2.97
100/011/002  uudddduddduuuudd  52.238                                 2.97
100/011/002  dduudduuuudduudu  52.238                                 2.97
100/011/002  ddudduuuuuduuddd  58.096                                 2.98
101/010/002  ddddduuduuuuuddu  62.252                                 3.02
101/010/002  dddduuuuuuuudddd  62.859                                 3.03
100/010/001  uudddduu          64.050                                 3.04
100/010/001  uudduudd          64.050                                 3.03
110/020/001  uuddudddddudduuu  68.395                                 3.01
110/020/001  uduuududdudddudu  75.948                                 3.03

The order that is called the lowest from here on, polymorph S6
uuuuuuuu in 100/010/001

Heisenberg fit, E = −Σ J s·s′ over pairs of unit spins within 12.5 Å, polymorph S6: 32 orders, rms energy 99.925 meV, rms miss of an order that is left out 0.675 meV
pair   distance (Å)  pairs a cell  J (meV)         error (meV)
Cr–Cr  3.46–3.47     12            6.794           0.026
Cr–Cr  5.99–6.03     24            0.307           0.014
Cr–Cr  6.90–6.94     8             -0.047          0.019
Cr–Cr  6.96–6.96     4             -0.043          0.038
Cr–Cr  9.15–9.20     24            -0.020          0.014
Cr–Cr  10.37–10.41   16            -0.013          0.017
Cr–Cr  10.43–10.43   8             0.006           0.014
Cr–Cr  11.77–11.78   4             not determined
Cr–Cr  11.89–11.92   8             -0.010          0.019
Cr–Cr  11.98–12.03   24            -0.001          0.008
Cr–Cr  12.06–12.07   4             not determined
Cr–Cr  12.24–12.25   2             not determined
Cr–Cr  12.30–12.35   3             not determined
Cr–Cr  12.37–12.41   6             not determined
Cr–Cr  12.43–12.48   9             0.082           0.020
Cr–Cr  12.48–12.50   10            0.004           0.020

Our DFT code, HSE06, polymorph S6, the lowest order, run in supercell 100/010/001
Crystal: 52 atoms, lattice volume = 1466.256 Å³
Magnetization: 24.0000 μB (236.0000 up, 212.0000 down)
Absolute magnetization: 27.1278 μB (∫|ρ↑−ρ↓|, with the PAW one-centre terms)
E sigma→0 (E₀):  -94395.884435 eV

Our DFT code, HSE06, polymorph S6, a rival (uuuudddd in 100/010/001), run in supercell 100/010/001
Crystal: 52 atoms, lattice volume = 1466.256 Å³
Magnetization: 0.0000 μB (224.0000 up, 224.0000 down)
Absolute magnetization: 27.1280 μB (∫|ρ↑−ρ↓|, with the PAW one-centre terms)
E sigma→0 (E₀):  -94395.884435 eV

That rival above the lowest order, polymorph S6. It is the closest among the orders that fit one supercell with the lowest, kept their moments before the hybrid and differ from it in the fitted pairs' alignments. The hybrid's difference is rounded to a hundredth of a meV
functional  meV a primitive cell
r²SCAN+U    0.003
HSE06       0.000

Classical Monte Carlo on the fitted couplings, without anisotropy, polymorph S6. Those that aren't determined keep the damped fit's own values. The order parameter m is the root of the spins' share in their strongest wavevector, and the other columns are the largest cell's. χ is from the net moment's mean square with nothing subtracted, so in a cell with a net moment it grows with the cell
T (K)  m, 384 spins  m, 960 spins  m, 3584 spins  C (k_B a spin)  χ (μB/T a spin)  net moment / saturation  wavevector
6.78   0.854         0.922         0.896          0.96            774              0.893                    0 0 0
9      0.802         0.841         0.846          0.95            516              0.840                    0 0 0
11.1   0.760         0.808         0.828          1.11            403              0.826                    0 0 0
14.8   0.735         0.784         0.675          0.85            200              0.664                    0 0 0
19.6   0.738         0.721         0.634          1.15            128              0.618                    0 0 0
24.2   0.687         0.691         0.540          1.04            51.1             0.423                    0 0 0.25
32.2   0.598         0.550         0.465          1.20            23.8             0.313                    0 0 0.25
42.7   0.462         0.362         0.279          1.66            4.7              0.162                    0 0 0.25
52.8   0.339         0.241         0.154          1.35            0.576            0.064                    0 0 0.25
70     0.276         0.192         0.110          0.73            0.142            0.036                    0 0 0.25
86.6   0.260         0.178         0.099          0.42            0.0843           0.030                    0 0.125 0.5

Peaks in that Monte Carlo, polymorph S6
spins  peak of m's variance (K)  maximum of smoothed C (K)  its height (k_B a spin)
384    13.79                     45.8                       1.54
960    7.38                      39.8                       1.55
3584   21.12                     39.8                       1.67
peak of m's variance for 8 sets of couplings drawn from the fit's errors, each cooled through half as many temperatures, 384 spins (K): 7.54, 15.01, 5.51, 15.12, 27.64, 15.9, 11.87, 7.52
their standard deviation (K): 7.05
m at the lowest temperature (1.77 K), from the smallest cell to the largest: 0.961, 0.971, 0.969
the largest cell's strongest wavevector at the 40 temperatures below the peak: 0 0 0 at 39; 0 0 0.25 at 1
its highest m there: 0.969

The lowest order after its own relaxation in r²SCAN+U+D4, polymorph S6
state         atoms  volume (Å³ an atom)  space group  E (eV)        gap (eV)  moments (μB)
lowest order  52     28.197               P1           -94616.81725  2.944     Cr +2.86,+2.86,+2.86,+2.86,+2.86,+2.86,+2.86,+2.86



Our DFT code, the lowest of the runs with spin–orbit coupling, polymorph S6. Fully relativistic potentials give this energy a zero of its own.
  R²SCAN+U gives a shell that isn't half full too little orbital moment, in an f shell by several times, so its orbital and total
  moments here are unreliable
Magnetization: |M| = 23.9941 μB,  M = (-1.1157, +0.0408, +23.9681) μB
E sigma→0 (E₀):  -94549.385078 eV
--- Hubbard shell moments (per corrected site; Tr N in electrons; μ in μ_B) ---
  shell 0 (Cr): Tr N=4.3769  μ_S=(-0.1446, +0.0053, +3.1067)  μ_L=(+0.0008, -0.0001, -0.0183)  μ=(-0.1439, +0.0052, +3.0884)
  shell 1 (Cr): Tr N=4.3778  μ_S=(-0.1446, +0.0053, +3.1061)  μ_L=(+0.0009, +0.0001, -0.0183)  μ=(-0.1437, +0.0053, +3.0878)
  shell 2 (Cr): Tr N=4.3764  μ_S=(-0.1447, +0.0053, +3.1076)  μ_L=(+0.0010, -0.0000, -0.0183)  μ=(-0.1437, +0.0053, +3.0893)
  shell 3 (Cr): Tr N=4.3750  μ_S=(-0.1447, +0.0053, +3.1078)  μ_L=(+0.0009, -0.0000, -0.0183)  μ=(-0.1438, +0.0053, +3.0896)
  shell 4 (Cr): Tr N=4.3765  μ_S=(-0.1447, +0.0053, +3.1075)  μ_L=(+0.0008, +0.0001, -0.0183)  μ=(-0.1438, +0.0054, +3.0893)
  (the other shells' lines are left out)

